# Local structure and the atoms' vibrations: YbTi6CoSbAuF36, polymorph S60

The nominal charges in YbTi6CoSbAuF36 are Yb +3, Ti +4, Co +3, Sb +3, Au +3 and F -1.

Local structure and the atoms' vibrations of polymorph S60: near contacts, from the learned potential's harmonic phonons
| Pair | Contacts in the primitive cell | Mean length (Å) | Static variance (Å²) | Thermal σ² at 20 K (Å²) | At 300 K | Range of lengths (Å) | Range of σ² at 300 K |
| --- | --- | --- | --- | --- | --- | --- | --- |
| Ti–F | 36 | 1.879 | 0.0113 | 0.0023 | 0.0031 | 1.726 to 2.082 | 0.0017 to 0.0062 |
| Co–F | 6 | 2.032 | 0.0025 | 0.0032 | 0.0059 | 1.966 to 2.089 | 0.0044 to 0.0077 |
| Sb–F | 6 | 1.885 | 0.0025 | 0.0017 | 0.0019 | 1.835 to 1.982 | 0.0015 to 0.0029 |
| Yb–F | 7 | 2.204 | 0.0041 | 0.0028 | 0.0054 | 2.122 to 2.310 | 0.0036 to 0.0084 |
| Au–F from 2.00 Å | 3 | 2.073 | 0.0055 | 0.0023 | 0.0037 | 1.999 to 2.174 | 0.0026 to 0.0053 |
| Au–F from 2.39 Å | 1 | 2.389 | 0.0000 | 0.0043 | 0.0161 | 2.389 to 2.389 | 0.0161 to 0.0161 |

The atoms' vibrations in S60, where β is the reduced partition function ratio for a nominal isotope one unit heavier than the element's mean mass
| Element | Kinetic energy at 300 K (meV) | Mean force constant (N/m) | 1000 ln β per mass unit at 300 K | At 600 K |
| --- | --- | --- | --- | --- |
| F | 48.18 | 159 | 18.18 | 4.94 |
| Ti | 51.82 | 567 | 10.33 | 2.85 |
| Co | 42.86 | 199 | 2.63 | 0.68 |
| Sb | 46.62 | 863 | 2.47 | 0.68 |
| Yb | 40.70 | 273 | 0.43 | 0.11 |
| Au | 40.18 | 231 | 0.27 | 0.07 |

Limits and warnings
The motion is harmonic, so the peaks are symmetric. These values have no error bar of their own.
With the force constants interpolated between the supercell's own wave vectors, S60 has imaginary modes down to 0.17i THz, which are left out of any sum that meets them. At q = (0, 1/8, 1/8) in the conventional cell's reciprocal axes, interpolation gives 0.17i THz, and a supercell that holds that wave vector gives 0.30 THz. So that mode is an artefact of the interpolation.
The potential has no spins, so magnetic order, its heat capacity and its coupling to the lattice are left out.
In S60 52% of the rms force at 600 K isn't harmonic, so its values at that temperature and above are rough.
No separate long-range electric term is added to the phonons, so the splitting of longitudinal from transverse optical modes is missing at Γ and rough near it.

Wall time and hardware
The phonons, the pair distributions and the neutron spectra together, in the learned potential, for S60 (46 atoms in the cell): 85 s on one H100 and 20 CPU cores, both shared with up to five other calculations.
